# Inelastic neutron scattering: MnAsTe4F, polymorph S40

The nominal charges in MnAsTe4F are Mn +4, As +5, Te -2 and F -1.

Inelastic neutron scattering of polymorph S40: peaks of a powder's coherent one-phonon spectrum at 20 K, from the learned potential's phonons, averaged over Q from 2 to 10 1/Å
A peak is a bin, 0.66 meV wide, that stands over three combined standard errors above the dip between it and any higher one. The search starts after the first bin that lies wholly above 0.1 THz, and at most the ten highest are listed.
| Energy (meV) | THz | S (fm² per meV and atom) | Standard error of S over ten batches of directions |
| --- | --- | --- | --- |
| 1.6 | 0.40 | 0.2498 | ±0.0080 |
| 4.9 | 1.20 | 0.2047 | ±0.0037 |
| 10.9 | 2.63 | 0.1305 | ±0.0023 |
| 14.2 | 3.43 | 0.0773 | ±0.0012 |
| 16.8 | 4.07 | 0.0599 | ±0.0009 |
| 18.1 | 4.39 | 0.1204 | ±0.0034 |
| 20.1 | 4.87 | 0.1151 | ±0.0019 |
| 22.8 | 5.50 | 0.0506 | ±0.0008 |
| 38.6 | 9.33 | 0.0205 | ±0.0012 |
| 50.5 | 12.21 | 0.0695 | ±0.0019 |

Limits and warnings
The bars cover the sampling alone. Incoherent scattering, absorption, scattering by several phonons and the modes' widths are left out, as is which Q and E an instrument can reach.
For these phonons DFT's structure of S40 was relaxed afresh in the learned potential, which changed it by −1.3% in volume and up to 0.45 Å in an atom's place. The phonons are those of the result, which can differ from the search's structure too.
With the force constants interpolated between the supercell's own wave vectors, S40 has imaginary modes down to 0.17i THz, which are left out of any sum that meets them. At q = (1/8, 0, −3/8) in the conventional cell's reciprocal axes, interpolation gives 0.12i THz, and a supercell that holds that wave vector gives 0.31 THz. So that mode is an artefact of the interpolation.
In S40 45% of the rms force at 300 K isn't harmonic, so its values at that temperature and above are rough.
No separate long-range electric term is added to the phonons, so the splitting of longitudinal from transverse optical modes is missing at Γ and rough near it.
The potential has no spins, and magnetic scattering is left out.

Wall time and hardware
The phonons, the pair distributions and the neutron spectra together, in the learned potential, for S40 (28 atoms in the cell): 10 s on one H100 and 20 CPU cores, both shared with up to five other calculations.
